# Local structure and the atoms' vibrations: Os5Pd3, polymorph S7

Os5Pd3 is treated as an alloy, with no charges.

Local structure and the atoms' vibrations of polymorph S7: near contacts, from the learned potential's harmonic phonons
| Pair | Contacts in the primitive cell | Mean length (Å) | Static variance (Å²) | Thermal σ² at 20 K (Å²) | At 300 K | Range of lengths (Å) | Range of σ² at 300 K |
| --- | --- | --- | --- | --- | --- | --- | --- |
| Pd–Pd | 33 | 2.749 | 0.0004 | 0.0019 | 0.0056 | 2.732 to 2.784 | 0.0049 to 0.0060 |
| Pd–Os | 6 | 2.753 | 0.0000 | 0.0015 | 0.0043 | 2.753 to 2.753 | 0.0043 to 0.0043 |
| Os–Os | 57 | 2.702 | 0.0011 | 0.0010 | 0.0027 | 2.640 to 2.732 | 0.0024 to 0.0040 |

The atoms' vibrations in S7, where β is the reduced partition function ratio for a nominal isotope one unit heavier than the element's mean mass
| Element | Kinetic energy at 300 K (meV) | Mean force constant (N/m) | 1000 ln β per mass unit at 300 K | At 600 K |
| --- | --- | --- | --- | --- |
| Pd | 40.68 | 162 | 0.68 | 0.17 |
| Os | 40.87 | 320 | 0.42 | 0.11 |

Limits and warnings
The motion is harmonic, so the peaks are symmetric. These values have no error bar of their own.

Wall time and hardware
The phonons, the pair distributions and the neutron spectra together, in the learned potential, for S7 (16 atoms in the cell): 42 s on one H100 and 20 CPU cores, both shared with up to five other calculations.
